# A pull to the peak of the stress for F1-5: Yb5Tl3F24

Its self-consistent runs, the preliminary ones and those for corrections included. Energies and band edges depend on the cutoff and k-points, and different programs and functionals share no zero. A gap that is reported also takes in k-points off these meshes
| Program | Functional | Cutoff (eV) | Cell | Å³/atom | k-points | Energy (eV) | Band edges on its mesh (eV) | Pressure (GPa) | Largest force (eV/Å) |
| --- | --- | --- | --- | --- | --- | --- | --- | --- | --- |
| Our DFT code | r2scan+rvv10 (spin) | 500 | Tl3Yb5F24 | 11.783 | 14 | −122844.80643 | 7.4000 8.4823 | −0.241 | 0.2050 |
| Our DFT code | r2scan+rvv10 (spin) | 500 | Tl3Yb5F24 | 11.757 | 14 | −122844.85298 | 7.4302 8.5703 | 0.001 | 0.0079 |
| Our DFT code | r2scan+rvv10 (spin) | 500 | Tl3Yb5F24 | 11.757 | 51 | −122844.85293 | 7.4514 8.5585 | 0.001 | 0.0082 |
| Our DFT code | r2scan+rvv10 (spin) | 500 | Tl3Yb5F24 | 11.808 | 26 | −122844.84785 | 7.3924 8.4953 | −0.039 | 0.0020 |
| Our DFT code | r2scan+rvv10 (spin) | 500 | Tl3Yb5F24 | 11.926 | 26 | −122844.83072 | 7.2055 8.3044 | −1.215 | 0.0019 |
| Our DFT code | r2scan+rvv10 (spin) | 500 | Tl3Yb5F24 | 11.926 | 26 | −122844.82336 | 7.2034 8.3024 | −1.311 | 0.0015 |
| Our DFT code | r2scan+rvv10 (spin) | 500 | Tl3Yb5F24 | 11.807 | 26 | −122844.84078 | 7.3973 8.4993 | 0.020 | 0.0005 |
| Our DFT code | r2scan+rvv10 (spin) | 500 | Tl3Yb5F24 | 11.807 | 26 | −122844.83055 | 7.4054 8.5141 | −0.042 | 0.0017 |
| Our DFT code | r2scan+rvv10 (spin) | 500 | Tl3Yb5F24 | 11.807 | 26 | −122844.83811 | 7.3964 8.5003 | −0.024 | 0.0010 |
| Our DFT code | r2scan+rvv10 (spin) | 500 | Tl3Yb5F24 | 11.816 | 26 | −122844.84921 | 7.3799 8.4831 | −0.105 | 0.0015 |
| Our DFT code | r2scan+rvv10 (spin) | 500 | Tl3Yb5F24 | 11.816 | 26 | −122844.84920 | 7.3798 8.4833 | −0.105 | 0.0019 |
| Our DFT code | r2scan+rvv10 (spin) | 500 | Tl3Yb5F24 | 11.815 | 26 | −122844.84920 | 7.3803 8.4840 | −0.100 | 0.0018 |
| Our DFT code | r2scan+rvv10 (spin) | 500 | Tl3Yb5F24 | 11.984 | 26 | −122844.79619 | 7.1809 8.2719 | −0.368 | 0.0019 |
| Our DFT code | r2scan+rvv10 (spin) | 500 | Tl3Yb5F24 | 11.988 | 26 | −122844.79626 | 7.1747 8.2660 | −0.406 | 0.0009 |
| Our DFT code | r2scan+rvv10 (spin) | 500 | Tl3Yb5F24 | 11.989 | 26 | −122844.79625 | 7.1727 8.2641 | −0.421 | 0.0019 |
| Our DFT code | r2scan+rvv10 (spin) | 500 | Tl3Yb5F24 | 12.206 | 26 | −122844.61656 | 6.8984 7.9848 | −0.858 | 0.0019 |
| Our DFT code | r2scan+rvv10 (spin) | 500 | Tl3Yb5F24 | 12.210 | 26 | −122844.61674 | 6.8926 7.9781 | −0.896 | 0.0016 |
| Our DFT code | r2scan+rvv10 (spin) | 500 | Tl3Yb5F24 | 12.414 | 26 | −122844.29758 | 6.6821 7.7155 | −1.456 | 0.0005 |
| Our DFT code | r2scan+rvv10 (spin) | 500 | Tl3Yb5F24 | 12.416 | 26 | −122844.29786 | 6.6435 7.7118 | −1.476 | 0.0008 |
| Our DFT code | r2scan+rvv10 (spin) | 500 | Tl3Yb5F24 | 12.605 | 26 | −122843.83249 | 6.4254 7.4676 | −2.088 | 0.0066 |
| Our DFT code | r2scan+rvv10 (spin) | 500 | Tl3Yb5F24 | 12.777 | 26 | −122843.22474 | 6.2501 7.2542 | −2.691 | 0.0085 |
| Our DFT code | r2scan+rvv10 (spin) | 500 | Tl3Yb5F24 | 12.775 | 26 | −122843.22502 | 6.2548 7.2560 | −2.674 | 0.0098 |
| Our DFT code | r2scan+rvv10 (spin) | 500 | Tl3Yb5F24 | 12.927 | 26 | −122842.49027 | 6.0666 7.0700 | −3.178 | 0.0034 |
| Our DFT code | r2scan+rvv10 (spin) | 500 | Tl3Yb5F24 | 13.060 | 26 | −122841.74678 | 6.1156 7.0238 | −1.212 | 0.0026 |
| Our DFT code | r2scan+rvv10 (spin) | 500 | Tl3Yb5F24 | 13.060 | 51 | −122841.74682 | 6.1156 7.0245 | −1.212 | 0.0026 |
| Our DFT code | r2scan+rvv10 (spin) | 500 | Tl3Yb5F24 | 13.155 | 51 | −122841.85677 | 6.0298 6.8748 | −1.397 | 0.0034 |
| Our DFT code | r2scan+rvv10 (spin) | 500 | Tl3Yb5F24 | 13.231 | 51 | −122841.89724 | 5.9483 6.7019 | −1.802 | 0.0045 |
| Our DFT code | r2scan+rvv10 (spin) | 500 | Tl3Yb5F24 | 13.204 | 51 | −122841.90112 | 5.9782 6.7071 | −1.766 | 0.0089 |
| Our DFT code | r2scan+rvv10 (spin) | 500 | Tl3Yb5F24 | 12.862 | 51 | −122841.89576 | 6.3985 7.0337 | −0.509 | 0.0087 |
| Our DFT code | r2scan+rvv10 (spin) | 500 | Tl3Yb5F24 | 13.067 | 51 | −122841.91347 | 6.1403 6.8184 | −1.302 | 0.0057 |
| Our DFT code | r2scan+rvv10 (spin) | 500 | Tl3Yb5F24 | 13.035 | 51 | −122841.91428 | 6.1787 6.8550 | −1.168 | 0.0100 |
| Our DFT code | r2scan+rvv10 (spin) | 500 | Tl3Yb5F24 | 13.041 | 51 | −122841.91412 | 6.1703 6.8443 | −1.188 | 0.0071 |
| Our DFT code | r2scan+rvv10 (spin) | 500 | Tl3Yb5F24 | 13.037 | 51 | −122841.91354 | 6.1687 6.8538 | −1.146 | 0.0093 |
| Our DFT code | r2scan+rvv10 (spin) | 500 | Tl3Yb5F24 | 12.853 | 26 | −122842.87192 | 6.1458 7.1592 | −2.952 | 0.0028 |
| Our DFT code | r2scan+rvv10 (spin) | 500 | Tl3Yb5F24 | 12.996 | 26 | −122842.08493 | 5.9968 6.9861 | −3.312 | 0.0078 |
| Our DFT code | r2scan+rvv10 (spin) | 500 | Tl3Yb5F24 | 12.996 | 51 | −122842.08466 | 5.9761 6.9860 | −3.312 | 0.0073 |
| Our DFT code | r2scan+rvv10 (spin) | 500 | Tl3Yb5F24 | 12.962 | 26 | −122842.29017 | 6.0509 7.0283 | −3.262 | 0.0031 |
| Our DFT code | r2scan+rvv10 (spin) | 500 | Tl3Yb5F24 | 12.962 | 51 | −122842.28988 | 6.0323 7.0280 | −3.261 | 0.0014 |
| Our DFT code | r2scan+rvv10 (spin) | 500 | Tl3Yb5F24 | 13.029 | 26 | −122841.89291 | 6.1255 7.0517 | −1.646 | 0.0054 |
| Our DFT code | r2scan+rvv10 (spin) | 500 | Tl3Yb5F24 | 13.029 | 51 | −122841.89239 | 6.1233 7.0519 | −1.645 | 0.0053 |
| Our DFT code | r2scan+rvv10 (spin) | 500 | Tl3Yb5F24 | 13.115 | 51 | −122841.96330 | 6.0510 6.9499 | −1.545 | 0.0099 |
| Our DFT code | r2scan+rvv10 (spin) | 500 | Tl3Yb5F24 | 13.253 | 51 | −122842.07779 | 5.9593 6.8736 | 0.556 | 0.0074 |
| Our DFT code | r2scan+rvv10 (spin) | 500 | Tl3Yb5F24 | 13.570 | 51 | −122842.10619 | 5.6615 6.5170 | −0.142 | 0.0045 |
| Our DFT code | r2scan+rvv10 (spin) | 500 | Tl3Yb5F24 | 13.540 | 51 | −122842.17677 | 5.6692 6.5492 | −0.350 | 0.0056 |
| Our DFT code | r2scan+rvv10 (spin) | 500 | Tl3Yb5F24 | 13.596 | 51 | −122842.17948 | 5.6108 6.4769 | −0.556 | 0.0103 |
| Our DFT code | r2scan+rvv10 (spin) | 500 | Tl3Yb5F24 | 13.667 | 51 | −122842.19247 | 5.5281 6.4103 | −0.792 | 0.0016 |
| Our DFT code | r2scan+rvv10 (spin) | 500 | Tl3Yb5F24 | 13.701 | 51 | −122842.19418 | 5.4897 6.3751 | −0.872 | 0.0048 |
| Our DFT code | r2scan+rvv10 (spin) | 500 | Tl3Yb5F24 | 13.711 | 51 | −122842.18514 | 5.4796 6.3463 | −0.886 | 0.0034 |
| Our DFT code | r2scan+rvv10 (spin) | 500 | Tl3Yb5F24 | 13.708 | 51 | −122842.19440 | 5.4962 6.3577 | −0.876 | 0.0083 |
| Our DFT code | r2scan+rvv10 (spin) | 500 | Tl3Yb5F24 | 13.703 | 51 | −122842.18268 | 5.4953 6.3533 | −0.868 | 0.0054 |
| Our DFT code | r2scan+rvv10 (spin) | 500 | Tl3Yb5F24 | 13.683 | 51 | −122842.19232 | 5.5097 6.3904 | −0.820 | 0.0019 |
| Our DFT code | r2scan+rvv10 (spin) | 500 | Tl3Yb5F24 | 13.695 | 51 | −122842.19492 | 5.5116 6.3723 | −0.855 | 0.0089 |
